# A pull to the peak of the stress for F1-1: Ta5Sb4As5Se8N18

Its self-consistent runs, the preliminary ones and those for corrections included. Energies and band edges depend on the cutoff and k-points, and different programs and functionals share no zero
| Program | Functional | Cutoff (eV) | Cell | Å³/atom | k-points | Energy (eV) | Pressure (GPa) | Largest force (eV/Å) |
| --- | --- | --- | --- | --- | --- | --- | --- | --- |
| Our DFT code | r2scan+rvv10 | 500 | Ta5Sb4As5N18Se8 | 21.792 | 28 | −150763.21437 | 0.000 | 0.0010 |
| Our DFT code | r2scan+rvv10 | 500 | Ta5Sb4As5N18Se8 | 21.786 | 58 | −150763.19142 | 0.003 | 0.0045 |
| Our DFT code | r2scan+rvv10 | 500 | Ta5Sb4As5N18Se8 | 21.881 | 44 | −150763.17536 | −0.186 | 0.0017 |
| Our DFT code | r2scan+rvv10 | 500 | Ta5Sb4As5N18Se8 | 22.100 | 44 | −150763.15193 | −0.582 | 0.0011 |
| Our DFT code | r2scan+rvv10 | 500 | Ta5Sb4As5N18Se8 | 22.100 | 44 | −150763.17199 | −0.263 | 0.0016 |
| Our DFT code | r2scan+rvv10 | 500 | Ta5Sb4As5N18Se8 | 21.880 | 44 | −150763.17214 | −0.101 | 0.0019 |
| Our DFT code | r2scan+rvv10 | 500 | Ta5Sb4As5N18Se8 | 21.880 | 44 | −150763.17362 | −0.190 | 0.0006 |
| Our DFT code | r2scan+rvv10 | 500 | Ta5Sb4As5N18Se8 | 21.880 | 44 | −150763.16319 | −0.162 | 0.0005 |
| Our DFT code | r2scan+rvv10 | 500 | Ta5Sb4As5N18Se8 | 21.881 | 44 | −150763.17537 | −0.190 | 0.0014 |
| Our DFT code | r2scan+rvv10 | 500 | Ta5Sb4As5N18Se8 | 22.151 | 44 | −150762.95711 | −0.689 | 0.0013 |
| Our DFT code | r2scan+rvv10 | 500 | Ta5Sb4As5N18Se8 | 22.148 | 44 | −150762.95716 | −0.705 | 0.0009 |
| Our DFT code | r2scan+rvv10 | 500 | Ta5Sb4As5N18Se8 | 22.475 | 44 | −150762.32017 | −1.187 | 0.0004 |
| Our DFT code | r2scan+rvv10 | 500 | Ta5Sb4As5N18Se8 | 22.499 | 44 | −150762.32267 | −1.241 | 0.0007 |
| Our DFT code | r2scan+rvv10 | 500 | Ta5Sb4As5N18Se8 | 22.503 | 44 | −150762.32268 | −1.251 | 0.0020 |
| Our DFT code | r2scan+rvv10 | 500 | Ta5Sb4As5N18Se8 | 22.826 | 44 | −150762.18761 | −0.077 | 0.0029 |
| Our DFT code | r2scan+rvv10 | 500 | Ta5Sb4As5N18Se8 | 22.980 | 44 | −150762.27017 | −0.325 | 0.0072 |
| Our DFT code | r2scan+rvv10 | 500 | Ta5Sb4As5N18Se8 | 22.722 | 44 | −150762.29480 | −0.296 | 0.0096 |
| Our DFT code | r2scan+rvv10 | 500 | Ta5Sb4As5N18Se8 | 22.758 | 44 | −150762.29485 | −0.316 | 0.0122 |
| Our DFT code | r2scan+rvv10 | 500 | Ta5Sb4As5N18Se8 | 22.781 | 44 | −150762.29489 | −0.323 | 0.0082 |
| Our DFT code | r2scan+rvv10 | 500 | Ta5Sb4As5N18Se8 | 22.759 | 44 | −150762.29498 | −0.316 | 0.0065 |
| Our DFT code | r2scan+rvv10 | 500 | Ta5Sb4As5N18Se8 | 22.730 | 44 | −150762.29504 | −0.299 | 0.0091 |
| Our DFT code | r2scan+rvv10 | 500 | Ta5Sb4As5N18Se8 | 22.748 | 44 | −150762.29502 | −0.309 | 0.0083 |
| Our DFT code | r2scan+rvv10 | 500 | Ta5Sb4As5N18Se8 | 22.330 | 44 | −150762.68304 | −1.037 | 0.0007 |
| Our DFT code | r2scan+rvv10 | 500 | Ta5Sb4As5N18Se8 | 22.337 | 44 | −150762.68336 | −1.022 | 0.0002 |
| Our DFT code | r2scan+rvv10 | 500 | Ta5Sb4As5N18Se8 | 22.669 | 44 | −150762.37239 | −0.279 | 0.0016 |
| Our DFT code | r2scan+rvv10 | 500 | Ta5Sb4As5N18Se8 | 22.585 | 44 | −150762.43689 | −0.555 | 0.0041 |
| Our DFT code | r2scan+rvv10 | 500 | Ta5Sb4As5N18Se8 | 22.510 | 44 | −150762.44063 | −0.576 | 0.0070 |
| Our DFT code | r2scan+rvv10 | 500 | Ta5Sb4As5N18Se8 | 22.497 | 44 | −150762.44076 | −0.592 | 0.0075 |
| Our DFT code | r2scan+rvv10 | 500 | Ta5Sb4As5N18Se8 | 22.498 | 44 | −150762.44080 | −0.587 | 0.0049 |
| Our DFT code | r2scan+rvv10 | 500 | Ta5Sb4As5N18Se8 | 22.421 | 44 | −150762.51170 | −1.162 | 0.0023 |
| Our DFT code | r2scan+rvv10 | 500 | Ta5Sb4As5N18Se8 | 22.583 | 44 | −150762.45641 | −0.193 | 0.0020 |
| Our DFT code | r2scan+rvv10 | 500 | Ta5Sb4As5N18Se8 | 22.491 | 44 | −150762.52114 | −0.468 | 0.0073 |
| Our DFT code | r2scan+rvv10 | 500 | Ta5Sb4As5N18Se8 | 22.424 | 44 | −150762.52324 | −0.490 | 0.0109 |
| Our DFT code | r2scan+rvv10 | 500 | Ta5Sb4As5N18Se8 | 22.429 | 44 | −150762.52321 | −0.501 | 0.0088 |
